# Thermal conductivity of the lattice: CaSm5Po4P3, polymorph F3

The DFT runs are in VASP (r²SCAN+rVV10).

The nominal charges in CaSm5Po4P3 are Ca +2, Sm +3, Po -2 and P -3.

Thermal conductivity of the lattice of polymorph F3, from three-phonon and isotope scattering in PET-MAD (phono3py, relaxation times, with the terms between branches)
Polymorph F3's values are those of ordering F3-1 (P1, 52 atoms) alone. It stands for 100% of the weight at 300 K, which is its own and that of any other orderings that weren't calculated and are assigned to it. It is periodic, so disorder among the sites isn't included.
| T (K) | Mean over directions (W/(m K)) | Share from coherence between branches |
| --- | --- | --- |
| 100 | 0.527 | 30% |
| 200 | 0.387 | 50% |
| 300 | 0.332 | 61% |
| 600 | 0.266 | 75% |
| 900 | 0.238 | 82% |

At 300 K, in W/(m K)
| Mean | Error bar | Along a | Along b | Along c | Mean with 30 nm grains |
| --- | --- | --- | --- | --- | --- |
| 0.33 | ±0.20 | 0.332 | 0.402 | 0.265 | 0.310 |

Sources of the error bar of F3, added in quadrature
| Source | Arithmetic | Change (W/(m K)) |
| --- | --- | --- |
| Mesh, carried on to an endless one | (0.332 − 0.308)/(∛(126/50) − 1) | 0.067 |
| Range of the constants | 0.311 − 0.308 | 0.003 |
| The potential against DFT, in the particle part | 0.130 × (0.56²/0.56^3.5 − 1) | 0.180 |
| The potential against DFT, in the coherence | 0.202 × (1/√0.56 − 1) | 0.068 |

Diffusivity κ/C and effusivity √(κC) of F3, from the mean conductivity and the harmonic heat capacity
| T (K) | κ (W/(m K)) | C (MJ/(m³ K)) | Diffusivity (mm²/s) | Effusivity (W √s/(m² K)) |
| --- | --- | --- | --- | --- |
| 100 | 0.527 | 1.13 | 0.466 | 770 |
| 300 | 0.332 | 1.43 | 0.231 | 690 |
| 600 | 0.266 | 1.48 | 0.181 | 630 |

The modes of F3 at 300 K, with medians weighted by the heat carried as particles
| Median frequency (THz) | Speed (km/s) | Lifetime (ps) | Mean free path (nm) |
| --- | --- | --- | --- |
| 0.9 | 1.34 | 2.3 | 3.2 |

Anharmonicity of F3
| T (K) | Width ÷ frequency, capped at 100%, mean by heat capacity | Heat capacity in overdamped modes | Anharmonic share of the rms force |
| --- | --- | --- | --- |
| 100 | 1.8% | 0.0% | 21% |
| 300 | 5.2% | 0.0% | 33% |
| 600 | 10.3% | 0.0% | 41% |

The potential's forces over r²SCAN+rVV10's, in a shaken cell of F3
| Part | Ratio | Rms miss |
| --- | --- | --- |
| Harmonic | 0.56 | 50% |
| Anharmonic | 0.56 | 63% |

Limits and warnings
The bar is the mean's alone, and covers the mesh and the range of the third-order constants, and the potential's difference from DFT. It doesn't cover the harmonic supercell's size, four-phonon scattering, the shift of frequencies with temperature or defects, which may matter more.
This is the lattice's part alone. If it is a metal, as in the DFT that relaxed it, the electrons carry heat too and scatter the phonons, and both are left out.
For these phonons DFT's structure of F3 was relaxed afresh in PET-MAD, which changed it by −9.6% in volume and up to 0.50 Å in an atom's place. The phonons are those of the result, which can differ from the search's structure too.
In F3 41% of the rms force at 600 K isn't harmonic, so its values at that temperature and above are rough.
For Sm in F3 41% of the rms force isn't harmonic at 300 K, so that element's motion is rough from there.
No separate long-range electric term is added to the phonons, so the splitting of longitudinal from transverse optical modes is missing at Γ and rough near it.
The values are for a perfect crystal, and assume that the phase survives at each temperature.

Potential
The potential here is PET-MAD (pet-mad-s v1.6.0), an open one that learned r²SCAN and covers these elements. It has no spin–orbit coupling, and no bar covers that. Po is given a mass of 208.98, and the heat and damage of radioactive decay are left out.

Wall time and hardware
The test of anharmonicity, the third-order constants and phono3py's three runs, in PET-MAD, for F3 (52 atoms in the cell): 21,910 s on 60 CPU cores, of which the potential used 20.
Three self-consistent points with forces in r²SCAN+rVV10 (VASP, without symmetry), for F3 (52 atoms in the cell): 88 min on 60 CPU cores.


